# Local structure and the atoms' vibrations: LiSn2Pd2Cl9, polymorph S4

The nominal charges in LiSn2Pd2Cl9 are Li +1, Sn +2, Pd +2 and Cl -1.

Local structure and the atoms' vibrations of polymorph S4: near contacts, from the learned potential's harmonic phonons
| Pair | Contacts in the primitive cell | Mean length (Å) | Static variance (Å²) | Thermal σ² at 20 K (Å²) | At 300 K | Range of lengths (Å) | Range of σ² at 300 K |
| --- | --- | --- | --- | --- | --- | --- | --- |
| Li–Cl | 15 | 2.506 | 0.0203 | 0.0135 | 0.0415 | 2.355 to 2.849 | 0.0157 to 0.1616 |
| Pd–Cl | 18 | 2.373 | 0.0088 | 0.0024 | 0.0046 | 2.300 to 2.544 | 0.0032 to 0.0080 |
| Sn–Cl | 21 | 2.411 | 0.0152 | 0.0022 | 0.0045 | 2.318 to 2.729 | 0.0024 to 0.0153 |
| Sn–Pd | 6 | 2.482 | 0.0000 | 0.0013 | 0.0027 | 2.477 to 2.489 | 0.0026 to 0.0027 |

The atoms' vibrations in S4, where β is the reduced partition function ratio for a nominal isotope one unit heavier than the element's mean mass
| Element | Kinetic energy at 300 K (meV) | Mean force constant (N/m) | 1000 ln β per mass unit at 300 K | At 600 K |
| --- | --- | --- | --- | --- |
| Li | 44.28 | 31 | 26.81 | 6.89 |
| Cl | 41.93 | 92 | 3.35 | 0.86 |
| Pd | 41.09 | 200 | 0.83 | 0.21 |
| Sn | 41.40 | 256 | 0.85 | 0.22 |

Limits and warnings
The motion is harmonic, so the peaks are symmetric. These values have no error bar of their own.
In S4 91% of the rms force at 600 K isn't harmonic, so its values at that temperature and above are rough.
For Li in S4 45% of the rms force isn't harmonic at 100 K, so that element's motion is rough from there.
No separate long-range electric term is added to the phonons, so the splitting of longitudinal from transverse optical modes is missing at Γ and rough near it.

Wall time and hardware
The phonons, the pair distributions and the neutron spectra together, in the learned potential, for S4 (42 atoms in the cell): 34 s on one H100 and 20 CPU cores, both shared with up to five other calculations.
